# Phonons of AlBr3 in DFT: AlCrGaAgBr8O

Calculated with VASP (r²SCAN+rVV10) and phonopy.

## The displacements

| Run | Atom | Displacement (Å) | Energy above the undisplaced cell (meV) | Restoring force over displacement (eV/Å²) | Electronic steps |
| --- | --- | --- | --- | --- | --- |
| 1 | Al 1 | −0.0134 −0.0098 −0.0112 | 1.67 | 8.160 | 13 |
| 2 | Al 1 | −0.0161 0.0000 0.0119 | 1.63 | 8.162 | 13 |
| 3 | Br 11 | −0.0134 −0.0098 −0.0112 | 0.85 | 7.089 | 13 |
| 4 | Br 11 | −0.0161 0.0000 0.0119 | 0.05 | 2.496 | 13 |
| 5 | Br 16 | −0.0161 0.0000 0.0119 | 0.54 | 7.166 | 13 |
| 6 | Br 16 | 0.0000 0.0200 0.0000 | 0.55 | 4.869 | 13 |
| 7 | Br 16 | −0.0134 −0.0098 −0.0112 | 1.23 | 6.291 | 13 |
| 8 | Al 1 | 0.0134 0.0098 0.0112 | 1.58 | 8.116 | 13 |
| 9 | Br 11 | 0.0134 0.0098 0.0112 | 1.92 | 6.737 | 13 |
| 10 | Br 11 | 0.0161 0.0000 −0.0119 | 0.95 | 2.495 | 13 |
| 11 | Br 16 | 0.0161 0.0000 −0.0119 | 2.24 | 6.751 | 13 |
| 12 | Br 16 | 0.0000 −0.0200 0.0000 | 1.38 | 4.766 | 13 |
| 13 | Br 16 | 0.0134 0.0098 0.0112 | 1.35 | 6.639 | 13 |
| 14 | Al 1 | 0.0161 0.0000 −0.0119 | 1.63 | 8.163 | 13 |

## The run that the report quotes

```
DAV:   7    -0.508088680822E+03    0.81301E-04   -0.31612E-05   376   0.127E-02    0.242E-02
DAV:   8    -0.508088768156E+03   -0.87334E-04   -0.17599E-05   336   0.103E-02    0.802E-02
DAV:   9    -0.508088736052E+03    0.32105E-04   -0.18556E-06   224   0.328E-03    0.230E-02
DAV:  10    -0.508088731919E+03    0.41329E-05   -0.19785E-07   200   0.127E-03    0.200E-02
DAV:  11    -0.508088722462E+03    0.94572E-05   -0.85831E-08   192   0.757E-04    0.516E-03
DAV:  12    -0.508088720412E+03    0.20498E-05   -0.19858E-08   192   0.357E-04    0.226E-03
DAV:  13    -0.508088719823E+03    0.58854E-06   -0.60302E-09   192   0.202E-04
   1 F= -.50808872E+03 E0= -.50808872E+03  d E =-.711046E-14
```

```
  FREE ENERGIE OF THE ION-ELECTRON SYSTEM (eV)
  ---------------------------------------------------
  free  energy   TOTEN  =      -508.08871982 eV

  energy  without entropy=     -508.08871982  energy(sigma->0) =     -508.08871982
 POSITION                                       TOTAL-FORCE (eV/Angst)
 -----------------------------------------------------------------------------------
    -12.64218     -1.82567     -0.00412        -0.133640      0.004967      0.093881
     -9.49367      3.65281      0.00586         0.002031      0.002403      0.004140
     -6.32912     -1.82567      0.00390         0.005186      0.006138     -0.000949
     -3.16456      3.65281      0.00195         0.005157      0.002799     -0.000947
      0.00000      9.13130      0.00000         0.002017      0.006520      0.004111
    -12.65823      1.82567      0.00781        -0.002313     -0.004548      0.004236
     -9.49367      7.30416      0.00586         0.016093     -0.029435      0.021782
     -6.32912      1.82567      0.00390        -0.000180     -0.005313      0.000340
     -3.16456      7.30416      0.00195        -0.000178     -0.003622      0.000343
      0.00000      1.82567      0.00000         0.015948      0.020203      0.021523
     -6.53648      5.47849     -4.76511        -0.035688     -0.004541     -0.010934
    -11.74454     -0.00000      1.45333        -0.029251     -0.001234     -0.016341
     -8.57999      5.47849      1.45138        -0.033443     -0.000690     -0.009396
     -5.41543     -0.00000      1.44942        -0.035198     -0.000611     -0.008926
     -2.25087      5.47849      1.44747        -0.034590      0.000700     -0.009139
     -7.45018      7.41739     -1.42687        -0.044983      0.022366      0.023963
     -4.28562      1.93890     -1.42882        -0.039057      0.020692      0.023636
     -9.49369      7.41739      4.78961        -0.037349      0.020500      0.023204
    -13.77930     -3.53958     -1.42297        -0.027377      0.017513      0.011035
    -10.61474      1.93890     -1.42492        -0.036790      0.021818      0.021703
     -4.07825      5.47849     -1.44357         0.033773      0.000610      0.008563
     -9.28631     -0.00000      4.77487         0.035501      0.000684      0.008134
    -13.57192      0.00000     -1.43771         0.040025      0.000689      0.001644
    -10.40736      5.47849     -1.43966         0.033317      0.004604      0.006472
     -7.24280      0.00000     -1.44162         0.034397     -0.000714      0.008292
    -11.53717      3.53958      1.43858         0.038405     -0.020122     -0.024521
     -8.37261     -1.93890      1.43663         0.033798     -0.021120     -0.025830
     -5.20805      3.53958      1.43468         0.036827     -0.019937     -0.022939
     -2.04349      9.01807      1.43273         0.037019     -0.021412     -0.023684
     -6.32910     -1.93890     -4.77985         0.076814     -0.032586     -0.067286
     -7.45018      3.53958     -1.42687        -0.038135     -0.020505      0.023297
     -4.28562     -1.93890     -1.42882        -0.038330     -0.021966      0.024000
     -9.49369      3.53958      4.78961        -0.041342     -0.020775      0.021203
    -13.77930      3.53958     -1.42297        -0.036838     -0.021762      0.022552
    -10.61474     -1.93890     -1.42492         0.008341     -0.009561     -0.025196
    -11.53717      7.41739      1.43858         0.047547      0.024957     -0.036526
     -8.37261      1.93890      1.43663         0.037828      0.021406     -0.023792
     -5.20805      7.41739      1.43468         0.036088      0.021221     -0.023318
     -2.04349      1.93890      1.43273         0.030172      0.019547     -0.023014
     -6.32910      1.93890     -4.77985         0.038397      0.020115     -0.025318
 -----------------------------------------------------------------------------------
    total drift:                               -0.000045     -0.000005      0.000049
```

## Frequencies at the wave vectors that the supercell holds, in THz

(0.200, 0.200, 0.400): 1.34 1.54 1.99 2.11 2.25 2.67 2.87 2.93 3.49 3.60 3.64 4.17 4.35 4.47 4.54 5.14 5.49 5.61 7.01 7.82 8.55 10.13 10.15 10.95

(0.400, 0.400, −0.200): 1.54 1.71 1.92 2.23 2.45 2.70 2.80 2.88 3.27 3.59 3.81 3.90 4.42 4.54 4.65 5.19 5.53 5.55 6.92 8.10 8.54 9.80 10.23 10.78

Further known sources of error: the phonons' missing dipole–dipole term.
